# An interface by DFT for S2: Co12PbO19

Its self-consistent runs, the preliminary ones and those for corrections included. Energies and band edges depend on the cutoff and k-points, and different programs and functionals share no zero
| Program | Functional | Cutoff (eV) | Cell | Å³/atom | k-points | Energy (eV) | Pressure (GPa) | Largest force (eV/Å) |
| --- | --- | --- | --- | --- | --- | --- | --- | --- |
| Our DFT code | r2scan (spin) | 500 | Pb1Co12O19 | 9.512 | 7 | −84294.85905 | 1.375 | 0.1393 |
| Our DFT code | r2scan (spin) | 500 | Pb1Co12O19 | 9.609 | 28 | −84294.88731 | −0.001 | 0.0088 |
| Our DFT code | r2scan (spin) | 500 | Pb1Co12O19 | 9.609 | 44 | −84294.88659 | −0.000 | 0.0193 |
| Our DFT code | r2scan | 500 | Al1 | 16.241 | 29 | −540.40085 | −1.477 | 0.0000 |
| Our DFT code | r2scan | 500 | Al1 | 15.900 | 172 | −540.41241 | −0.013 | 0.0000 |
| Our DFT code | r2scan | 500 | Al1 | 15.911 | 364 | −540.41004 | −0.000 | 0.0000 |
| Our DFT code | r2scan (spin) | 500 | Co12O19Pb1 | 21.043 | 8 | −84291.45718 |  | 0.8265 |
| Our DFT code | r2scan (spin) | 500 | Co12O19Pb1 | 21.043 | 8 | −84292.15394 | 1.125 | 0.7822 |
| Our DFT code | r2scan (spin) | 500 | Co12O19Pb1 | 21.043 | 14 | −84292.15398 | 1.125 | 0.7824 |
| Our DFT code | r2scan (spin) | 500 | Pb1Co12O19 | 9.609 | 72 | −84294.89787 | 0.020 | 0.0609 |
| Our DFT code | r2scan (spin) | 500 | Co12O19Pb1 | 21.043 | 8 | −84292.17720 | 1.110 | 0.0142 |
| Our DFT code | r2scan | 500 | Al5 | 31.946 | 21 | −2701.22949 | −1.121 | 0.0133 |
| Our DFT code | r2scan | 500 | Al5 | 31.946 | 44 | −2701.24301 | −1.159 | 0.0333 |
| Our DFT code | r2scan | 500 | Al1 | 15.911 | 3051 | −540.41128 | 0.012 | 0.0000 |
| Our DFT code | r2scan | 500 | Al5 | 31.886 | 21 | −2701.23261 | −1.042 | 0.0133 |
| Our DFT code | r2scan (spin) | 500 | Co12O19Pb1Al20 | 18.248 | 5 | −95102.21033 | 1.576 | 0.3345 |
| Our DFT code | r2scan (spin) | 500 | Co12O19Pb1Al20 | 18.248 | 12 | −95102.18685 | 1.515 | 0.3405 |
| Our DFT code | r2scan (spin) | 500 | Co12O19Pb1 | 29.653 | 12 | −84292.17719 | 0.788 | 0.0139 |
| Our DFT code | r2scan | 500 | Al20 | 47.446 | 12 | −10804.94804 | −0.698 | 0.0154 |
| Our DFT code | r2scan (spin) | 500 | Co12O19Pb1Al20 | 18.603 | 9 | −95102.80615 | 0.861 | 0.1923 |
| Our DFT code | r2scan (spin) | 500 | Co12O19Pb1Al20 | 18.603 | 25 | −95102.76817 | 0.801 | 0.1967 |
| Our DFT code | r2scan (spin) | 500 | Co12O19Pb1 | 30.230 | 12 | −84292.17721 | 0.773 | 0.0139 |
| Our DFT code | r2scan | 500 | Al20 | 48.368 | 12 | −10804.94804 | −0.684 | 0.0155 |
